# The study of a defect in HSE06 for F1-1: Al5Bi2Cl21

Its self-consistent runs, the preliminary ones and those for corrections included. Energies and band edges depend on the cutoff and k-points, and different programs and functionals share no zero. A gap that is reported also takes in k-points off these meshes
| Program | Functional | Cutoff (eV) | Cell | Å³/atom | k-points | Energy (eV) | Band edges on its mesh (eV) | Pressure (GPa) | Largest force (eV/Å) |
| --- | --- | --- | --- | --- | --- | --- | --- | --- | --- |
| Our DFT code | r2scan+rvv10 | 500 | Bi4Al10Cl42 | 24.699 | 6 | −100600.69389 | 2.0645 6.1260 | 0.099 | 0.0342 |
| Our DFT code | r2scan+rvv10 | 500 | Bi4Al10Cl42 | 24.735 | 6 | −100600.69558 | 2.0519 6.1182 | 0.000 | 0.0029 |
| Our DFT code | r2scan+rvv10 | 500 | Bi4Al10Cl42 | 24.735 | 18 | −100600.69562 | 2.0452 6.0983 | 0.000 | 0.0029 |
| Our DFT code | r2scan (the frozen core as stored) | 500 | Bi4Al10Cl42 | 24.735 | 6 | −100644.81059 | 2.0485 6.1384 | 0.621 | 0.0494 |
| Our DFT code | r2scan (the frozen core as stored) | 500 | Bi4Al10Cl42 | 24.735 | 18 | −100644.81063 | 2.0419 6.1188 | 0.621 | 0.0494 |
| Our DFT code | r2scan (the frozen core as stored) | 500 | Bi4Al10Cl42 | 24.735 | 18 | −100644.81063 | 2.0419 6.1188 |  |  |
| Our DFT code | hse06 (the frozen core as stored) | 500 | Bi4Al10Cl42 | 24.735 | 3 | −100423.90568 | 1.5872 6.2805 |  |  |
| Our DFT code | r2scan (the frozen core as stored) | 500 | Bi4Al10Cl42 | 24.735 | 10 | −100644.81064 | 2.0438 6.1254 | 0.621 | 0.0494 |
| VASP | r2scan | 330 | Bi4Al10Cl42 | 24.735 | 10 | −643.37890 |  | 0.428 | 0.0662 |
| VASP | r2scan+rvv10 | 330 | Bi4Al10Cl42 | 24.735 | 10 | −632.97074 |  | −0.214 | 0.0309 |
| Our DFT code | r2scan | 500 | Bi4Al10Cl42 | 24.735 | 6 | −100644.96897 | 2.0560 6.1460 | 0.699 | 0.0317 |
| Our DFT code | r2scan | 500 | Bi4Al10Cl42 | 24.735 | 18 | −100644.96900 | 2.0494 6.1263 | 0.699 | 0.0317 |
| Our DFT code | r2scan | 500 | Bi4Al10Cl42 | 24.735 | 6 | −100644.96897 | 2.0560 6.1460 |  |  |

Its other runs
| Program | Run | Functional | Cutoff or basis | Atoms | k-mesh | Charge | Energy (eV) | Levels round the gap (eV) |
| --- | --- | --- | --- | --- | --- | --- | --- | --- |
| VASP | supercell | pbesol | 300 eV | 56 | one point |  | −218.49695 | 0.881 0.918 4.604 4.733 |
| VASP | supercell | pbesol | 300 eV | 56 | one point | -1 | −213.80693 | 0.951 0.996 4.560 4.711 |
| VASP | supercell | pbesol | 300 eV | 56 | one point | -1 | −213.76624 | 0.870 0.964 4.566 4.720 |
| VASP | supercell | pbesol | 300 eV | 56 | one point | -1 | −213.73593 | 0.875 0.916 4.523 4.670 |
| VASP | supercell | pbesol | 300 eV | 56 | one point | +1 | −215.70819 | 0.785 0.874 0.917 4.591 |
| VASP | supercell | pbesol | 300 eV | 56 | one point | +1 | −215.70982 | 0.789 0.882 0.923 4.601 |
| VASP | supercell | pbesol | 300 eV | 56 | one point | +1 | −215.70160 | 0.852 0.951 2.614 4.505 |
| VASP | supercell | pbesol | 300 eV | 56 | one point | +1 | −215.74949 | 0.801 0.865 4.594 4.739; 0.730 0.839 0.952 1.002 |
| VASP | supercell | pbesol | 300 eV | 56 | one point | +3 | −217.47423 | 0.676 0.829 0.893 0.943 |
| VASP | supercell | pbesol | 300 eV | 56 | one point | +3 | −217.47757 | 0.676 0.827 0.890 0.940 |
| VASP | supercell | pbesol | 300 eV | 56 | one point | +3 | −217.49287 | 0.790 0.830 0.905 2.562 |
| VASP | supercell | pbesol | 300 eV | 56 | one point | -1 | −213.80629 | 0.956 0.995 4.579 4.717 |
| VASP | supercell | pbesol | 300 eV | 56 | one point |  | −214.79386 | 0.856 0.896 4.591 4.718; 0.808 0.930 0.975 4.604 |
| VASP | supercell | pbesol | 300 eV | 56 | one point |  | −214.79647 | 0.872 0.910 4.603 4.717; 0.810 0.949 0.990 4.616 |
| VASP | supercell | pbesol | 300 eV | 56 | one point |  | −214.79531 | 0.864 0.903 4.590 4.713; 0.805 0.941 0.984 4.603 |
| VASP | supercell | pbesol | 300 eV | 56 | one point | +2 | −216.65677 | 0.808 0.849 2.609 4.584; 0.812 0.842 0.965 2.612 |
| VASP | supercell | pbesol | 300 eV | 56 | one point | +2 | −216.65500 | 0.810 0.852 2.567 4.576; 0.812 0.846 0.961 2.570 |
| VASP | supercell | pbesol | 300 eV | 56 | one point | +2 | −216.66336 | 0.807 0.847 2.598 4.579; 0.812 0.843 0.956 2.601 |
| VASP | supercell | r2scan+rvv10 | 330 eV | 56 | one point |  | −632.98834 | 0.602 0.639 4.779 4.883 |
| VASP | supercell | r2scan+rvv10 | 330 eV | 56 | one point | -1 | −628.32680 | 0.678 0.726 4.714 4.867 |
| VASP | supercell | r2scan+rvv10 | 330 eV | 56 | one point | +1 | −629.72157 | 0.564 0.669 2.656 4.653 |
| VASP | supercell | r2scan+rvv10 | 330 eV | 56 | one point | +3 | −630.99663 | 0.511 0.572 0.643 2.541 |
| VASP | supercell | r2scan+rvv10 | 330 eV | 56 | one point |  | −629.06210 | 0.569 0.611 4.768 4.866; 0.535 0.714 0.755 4.787 |
| VASP | supercell | r2scan+rvv10 | 330 eV | 56 | one point | +2 | −630.44936 | 0.509 0.570 2.621 4.667; 0.505 0.570 0.812 2.624 |
| VASP | supercell distorted for a carrier | pbesol | 300 eV | 56 | one point | -1 | −212.59549 | 1.287 2.557 4.433 4.617 |
| VASP | supercell distorted for a carrier | pbesol | 300 eV | 56 | one point | -1 | −212.20126 | 1.771 2.933 4.552 4.682 |
| VASP | supercell distorted for a carrier | pbesol | 300 eV | 56 | one point | -1 | −212.44873 | 1.335 2.692 4.487 4.649 |
| VASP | supercell distorted for a carrier | pbesol | 300 eV | 56 | one point | -1 | −212.42901 | 1.673 2.771 4.571 4.716 |
| VASP | supercell distorted for a carrier | r2scan+rvv10 | 330 eV | 56 | one point | -1 | −626.96368 | 1.379 2.379 4.710 4.872 |
| VASP | supercell distorted for a carrier | r2scan+rvv10 | 330 eV | 56 | one point | -1 | −627.10743 | 1.012 2.232 4.564 4.785 |
| VASP | supercell | pbesol | 300 eV | 56 | one point | -1 | −213.80391 | 0.956 0.996 4.563 4.709 |
| VASP | supercell | pbesol | 300 eV | 56 | one point | -1 | −213.80718 | 0.952 0.997 4.562 4.709 |
| VASP | supercell distorted for a carrier | r2scan+rvv10 | 330 eV | 56 | one point | -1 | −626.63705 | 1.511 2.728 4.708 4.818 |
| VASP | supercell | pbesol | 300 eV | 56 | one point | -1 | −213.80445 | 0.961 1.000 4.580 4.721 |
| VASP | supercell | pbesol | 300 eV | 56 | one point |  | −218.49564 | 0.883 0.921 4.608 4.733 |
| VASP | supercell | hse06 | 330 eV | 56 | one point | +1 | −246.78671 | 0.111 0.224 3.276 4.885 |
| VASP | supercell | hse06 | 330 eV | 56 | one point |  | −249.92372 | 0.152 0.188 4.939 5.056 |
| VASP | supercell | hse06 | 330 eV | 56 | one point | -1 | −245.18138 | 0.235 0.286 4.880 5.040 |
| VASP | supercell | hse06 | 330 eV | 56 | one point |  | −245.39075 | 0.112 0.312 4.830 4.954; 0.130 0.315 1.633 4.841 |
